# A search for the easiest hydrolysis for F1-1: ScTl8FeBr12Cl2

Its self-consistent runs, the preliminary ones and those for corrections included. Energies and band edges depend on the cutoff and k-points, and different programs and functionals share no zero
| Program | Functional | Cutoff (eV) | Cell | Å³/atom | k-points | Energy (eV) | Pressure (GPa) | Largest force (eV/Å) |
| --- | --- | --- | --- | --- | --- | --- | --- | --- |
| VASP | r2scan+rvv10 (spin) | 500 | Fe2Br6 | 29.284 | 5 | −114.13127 |  | 0.0897 |
| VASP | r2scan+rvv10 (spin) | 600 | Fe2Br6 | 27.359 | 4 | −114.30814 | −0.011 | 0.0051 |
| VASP | r2scan+rvv10 | 500 | Fe2Br6 | 27.359 | 5 | −110.55025 |  | 1.2240 |
| VASP | r2scan+rvv10 (spin) | 500 | Fe2Br6 | 27.359 | 5 | −114.18080 |  | 0.0114 |
| VASP | r2scan+rvv10 (spin) | 500 | Fe2Br6 | 27.359 | 5 | −114.19061 |  | 0.0589 |
| VASP | r2scan+rvv10 (spin) | 500 | Fe4Br12 | 27.359 | 4 | −228.40699 |  | 0.0177 |
| VASP | r2scan+rvv10 (spin) | 500 | Fe2Br6 | 27.359 | 8 | −114.18058 |  | 0.0116 |
| VASP | r2scan+rvv10 (spin) | 500 | Fe4Br12 | 27.359 | 4 | −228.37706 |  | 0.0552 |
| VASP | r2scan+rvv10 (spin) | 600 | Fe4Br12 | 27.359 | 10 | −228.66601 | −0.036 | 0.0141 |
| VASP | r2scan+rvv10 (spin) | 500 | Tl1Br1 | 32.160 | 10 | −67.58338 |  | 0.0000 |
| VASP | r2scan+rvv10 | 600 | Tl1Br1 | 30.655 | 8 | −67.60516 | 0.065 | 0.0000 |
| VASP | r2scan+rvv10 | 600 | Tl1Br1 | 30.655 | 28 | −67.59419 | 0.182 | 0.0000 |
| VASP | r2scan+rvv10 (spin) | 500 | Tl6Sc2Br12 | 32.253 | 5 | −527.13344 |  | 0.0698 |
| VASP | r2scan+rvv10 | 600 | Tl6Sc2Br12 | 31.008 | 4 | −527.20849 | 0.064 | 0.0088 |
| VASP | r2scan+rvv10 | 600 | Tl6Sc2Br12 | 31.008 | 9 | −527.23983 | 0.040 | 0.0111 |
| VASP | r2scan+rvv10 (spin) | 500 | Tl4Fe4Cl16 | 31.522 | 5 | −391.67485 |  | 0.0984 |
| VASP | r2scan+rvv10 (spin) | 600 | Tl4Fe4Cl16 | 28.402 | 5 | −392.27037 | 0.023 | 0.0128 |
| VASP | r2scan+rvv10 | 500 | Tl4Fe4Cl16 | 28.402 | 5 | −379.66244 |  | 0.9891 |
| VASP | r2scan+rvv10 (spin) | 500 | Tl4Fe4Cl16 | 28.402 | 5 | −391.96419 |  | 0.0131 |
| VASP | r2scan+rvv10 (spin) | 500 | Tl4Fe4Cl16 | 28.402 | 5 | −391.98691 |  | 0.0171 |
| VASP | r2scan+rvv10 (spin) | 500 | Tl4Fe4Cl16 | 28.402 | 5 | −391.99299 |  | 0.0153 |
| VASP | r2scan+rvv10 (spin) | 600 | Tl4Fe4Cl16 | 28.402 | 12 | −392.30175 | 0.335 | 0.0113 |
| VASP | r2scan+rvv10 | 600 | O1H2 | 650.000 | 1 | −15.06425 | −0.002 | 0.0013 |
| VASP | r2scan+rvv10 | 600 | O1H2 | 650.000 | 1 | −15.06427 | −0.002 | 0.0012 |
| VASP | r2scan+rvv10 | 600 | Cl1H1 | 975.000 | 1 | −10.09777 | −0.000 | 0.0006 |
| VASP | r2scan+rvv10 | 600 | Cl1H1 | 975.000 | 1 | −10.09772 | −0.000 | 0.0006 |
| VASP | r2scan+rvv10 (spin) | 500 | Sc4H12O12 | 8.777 | 6 | −223.10344 |  | 0.2226 |
| VASP | r2scan+rvv10 | 600 | Sc4H12O12 | 8.536 | 6 | −223.23280 | 0.156 | 0.0239 |
| VASP | r2scan+rvv10 | 600 | Sc4H12O12 | 8.536 | 23 | −223.23287 | −0.034 | 0.0247 |
| VASP | r2scan+rvv10 (spin) | 500 | Br8Fe3 | 34.688 | 8 | −157.32634 |  | 0.1524 |
| VASP | r2scan+rvv10 (spin) | 600 | Br8Fe3 | 29.387 | 8 | −157.75157 | −0.004 | 0.0130 |
| VASP | r2scan+rvv10 (spin) | 600 | Br8Fe3 | 29.380 | 8 | −157.75156 | −0.011 | 0.0029 |
| VASP | r2scan+rvv10 (spin) | 600 | Br8Fe3 | 29.380 | 24 | −157.75191 | 0.044 | 0.0028 |
| VASP | r2scan+rvv10 | 500 | Br8Fe3 | 29.380 | 12 | −150.27601 |  | 1.3225 |
| VASP | r2scan+rvv10 (spin) | 500 | Br8Fe3 | 29.380 | 12 | −157.55454 |  | 0.0077 |
| VASP | r2scan+rvv10 (spin) | 500 | Br8Fe3 | 29.380 | 12 | −157.45128 |  | 0.1700 |
| VASP | r2scan+rvv10 (spin) | 500 | Br16Fe6 | 29.380 | 8 | −315.32896 |  | 0.1532 |
| VASP | r2scan+rvv10 (spin) | 500 | Br8Fe3 | 29.380 | 13 | −157.55489 |  | 0.0102 |
| VASP | r2scan+rvv10 (spin) | 500 | Br8Fe3 | 29.380 | 12 | −157.53047 |  | 0.4490 |
| VASP | r2scan+rvv10 (spin) | 500 | Br16Fe6 | 29.380 | 6 | −315.36685 |  | 0.1505 |
| VASP | r2scan+rvv10 (spin) | 500 | Br16Fe6 | 29.380 | 6 | −314.87148 |  | 0.1401 |
| VASP | r2scan+rvv10 (spin) | 600 | Br16Fe6 | 29.030 | 4 | −315.77391 | 0.029 | 0.0186 |
| VASP | r2scan+rvv10 (spin) | 600 | Br16Fe6 | 29.058 | 6 | −315.78266 | −0.013 | 0.0042 |
| VASP | r2scan+rvv10 (spin) | 600 | Br16Fe6 | 29.058 | 13 | −315.78279 | 0.073 | 0.0044 |
| VASP | r2scan+rvv10 (spin) | 500 | Br8Fe3 | 34.688 | 13 | −157.32563 |  | 0.1520 |
| VASP | r2scan+rvv10 (spin) | 500 | Br8Fe3 | 34.688 | 13 | −157.25616 |  | 0.1159 |
| VASP | r2scan+rvv10 (spin) | 500 | Br16Fe6 | 34.688 | 8 | −314.86431 |  | 0.1633 |
| VASP | r2scan+rvv10 (spin) | 500 | Tl8Br16 | 37.199 | 5 | −647.00908 |  | 0.0577 |
| VASP | r2scan+rvv10 | 600 | Tl8Br16 | 35.322 | 4 | −647.14169 | 0.001 | 0.0050 |
| VASP | r2scan+rvv10 | 600 | Tl8Br16 | 35.322 | 10 | −647.15024 | 0.009 | 0.0083 |
| VASP | r2scan+rvv10 (spin) | 500 | Tl6Sc2Cl12 | 28.131 | 5 | −446.91827 |  | 0.0539 |
| VASP | r2scan+rvv10 | 600 | Tl6Sc2Cl12 | 27.019 | 5 | −447.03271 | 0.059 | 0.0052 |
| VASP | r2scan+rvv10 | 600 | Tl6Sc2Cl12 | 27.019 | 12 | −447.03579 | 0.103 | 0.0045 |
| VASP | r2scan+rvv10 (spin) | 500 | Fe6Br18 | 28.708 | 3 | −342.37186 |  | 0.1854 |
| VASP | r2scan+rvv10 (spin) | 600 | Fe6Br18 | 27.447 | 3 | −342.89350 | 0.038 | 0.0124 |
| VASP | r2scan+rvv10 (spin) | 600 | Fe6Br18 | 27.447 | 14 | −342.90688 | 0.043 | 0.0099 |
| VASP | r2scan+rvv10 | 500 | Fe6Br18 | 27.447 | 4 | −331.65149 |  | 1.2241 |
| VASP | r2scan+rvv10 (spin) | 500 | Fe6Br18 | 27.447 | 4 | −342.51620 |  | 0.0138 |
| VASP | r2scan+rvv10 (spin) | 500 | Fe6Br18 | 27.447 | 4 | −342.53520 |  | 0.0629 |
| VASP | r2scan+rvv10 (spin) | 500 | Fe6Br18 | 27.447 | 4 | −342.56292 |  | 0.0216 |
| VASP | r2scan+rvv10 (spin) | 500 | Fe6Br18 | 27.447 | 4 | −342.54144 |  | 0.0646 |
| VASP | r2scan+rvv10 (spin) | 500 | Fe6Br18 | 27.447 | 4 | −342.53972 |  | 0.0651 |
| VASP | r2scan+rvv10 (spin) | 600 | Fe6Br18 | 27.447 | 9 | −342.95371 | −0.008 | 0.0189 |
| VASP | r2scan+rvv10 (spin) | 500 | Sc4Tl6Cl18 | 27.551 | 3 | −528.32509 |  | 0.0613 |
| VASP | r2scan+rvv10 | 600 | Sc4Tl6Cl18 | 26.271 | 2 | −528.52094 | 0.016 | 0.0053 |
| VASP | r2scan+rvv10 | 600 | Sc4Tl6Cl18 | 26.271 | 8 | −528.53525 | 0.051 | 0.0069 |
